# Thermal expansion and heat capacity: PoGeO3, polymorph S8

The nominal charges in PoGeO3 are Po +2, Ge +4 and O -2.

Thermal expansion and heat capacity of polymorph S8, from harmonic phonons in PET-MAD
| At 300 K | Value | Error bar | The bar covers |
| --- | --- | --- | --- |
| Volume expansion, first order (10⁻⁶/K) | 44.5 | ±9.9 | the two theories; the overall force ratio to DFT |
| Volume expansion, quasi-harmonic over volume (10⁻⁶/K) | 34.7 | ±10.1 | the two theories; the fit's range; the overall force ratio to DFT |
| Grüneisen parameter, αBV/Cv | 0.63 | ±0.14 | the two theories; the overall force ratio to DFT |
| Cp (J/(K mol of atoms)) | 19.41 | ±0.09 | the expansion's bar |
| Vibrational entropy (J/(K mol of atoms)) | 25.80 | ±0.13 | the overall force ratio to DFT |
| Static bulk modulus (GPa) | 24.3 | ±0.2 | the overall force ratio to DFT |
| Bulk modulus, quasi-harmonic over volume (GPa) | 26.3 | ±2.1 | the fit's range; the overall force ratio to DFT |
| Cp (J/(g K)) | 0.294 | ±0.001 | the expansion's bar |
| Debye temperature of the hot limit, from the mean square frequency (K) | 812 | not calculated | nothing |

Linear expansion of S8 at 300 K, to first order (10⁻⁶/K)
| Run | Along a | Along b | Along c | Least principal value | Middle | Greatest |
| --- | --- | --- | --- | --- | --- | --- |
| Main | 30.9 | 12.4 | 1.0 | −7.3 | 12.7 | 39.1 |

Against temperature
| T (K) | Volume expansion, first order (10⁻⁶/K) | Volume expansion, quasi-harmonic over volume (10⁻⁶/K) | Cp, first order (J/(g K)) | Bulk modulus, quasi-harmonic over volume (GPa) |
| --- | --- | --- | --- | --- |
| 100 | 34.2 | 30.0 | 0.157 | 25.0 |
| 200 | 41.4 | 34.3 | 0.243 | 25.6 |
| 300 | 44.5 | 34.7 | 0.294 | 26.3 |
| 400 | 46.0 | 33.6 | 0.325 | 27.0 |
| 600 | 47.3 | 30.2 | 0.357 | 28.6 |

Sources of the error bar on the first-order volume expansion of S8, added in quadrature
| Source | Arithmetic | Change (10⁻⁶/K) |
| --- | --- | --- |
| the two theories | 34.66 − 44.54 | −9.88 |
| the overall force ratio to DFT | 44.54 × (0.99²/1.00 − 1) | −0.89 |

Limits and warnings
No bar covers anharmonicity beyond the quasi-harmonic level or the functional's error. The test against DFT enters only as overall ratios of the forces in a fixed cell, and strains nothing, so the potential's error can be far over these bars, most of all in the bulk modulus.
A repeat of S8 in a supercell of 240 atoms had atoms that moved by 0.16 Å under one sign of the yz strain and 0.04 Å under the other, and so fell into another minimum, so it gives no value, and the results are sensitive to those settings.
For these phonons DFT's structure of S8 was relaxed afresh in PET-MAD, which changed it by 1.2% in volume and up to 0.31 Å in an atom's place. The phonons are those of the result, which can differ from the search's structure too.
No separate long-range electric term is added to the phonons, so the splitting of longitudinal from transverse optical modes is missing at Γ and rough near it.
Values above room temperature assume that the phase survives. The electrons' heat capacity is left out.

Potential
The potential here is PET-MAD (pet-mad-s v1.6.0), an open one that learned r²SCAN and covers these elements. It has no spin–orbit coupling, and no bar covers that. Po is given a mass of 208.98, and the heat and damage of radioactive decay are left out.

Wall time and hardware
The relaxation and the phonons at rest, under strain and at each volume, with their tests, in PET-MAD, for S8 (60 atoms in the cell): 2,989 s on 60 CPU cores, of which the potential used 20.




The quasi-harmonic bulk modulus rises on warming here, which is suspect. The scan over volume keeps the shape of least static
  energy at each volume, and not that of least free energy. In another structure, where that was tested by freeing all six
  strains, it had left the expansion above 300 K too low. So the quasi-harmonic values are rough, most of all when hot.

